# Band alignment by G₀W₀ for F1-1: LiScAlPbBr9

Its self-consistent runs, the preliminary ones and those for corrections included. Energies and band edges depend on the cutoff and k-points, and different programs and functionals share no zero. A gap that is reported also takes in k-points off these meshes
| Program | Functional | Cutoff (eV) | Cell | Å³/atom | k-points | Energy (eV) | Band edges on its mesh (eV) | Pressure (GPa) | Largest force (eV/Å) |
| --- | --- | --- | --- | --- | --- | --- | --- | --- | --- |
| Our DFT code | r2scan+rvv10 | 500 | Li2Pb2Sc2Al2Br18 | 31.012 | 10 | −79890.57654 | 1.8061 5.2573 | −0.035 | 0.0344 |
| Our DFT code | r2scan+rvv10 | 500 | Li2Pb2Sc2Al2Br18 | 31.012 | 26 | −79890.57667 | 1.8061 5.2556 | −0.036 | 0.0345 |
| Our DFT code | r2scan+rvv10 | 500 | Li2Pb2Sc2Al2Br18 | 31.012 | 10 | −79890.57654 | 1.8061 5.2573 |  |  |
| Our DFT code | r2scan+rvv10 | 500 | Br54Pb6Sc6Li6Al6 | 55.321 | 2 | −239669.85642 | −2.1987 1.2247 | −0.036 | 0.5093 |
| Our DFT code | r2scan+rvv10 | 500 | Li2Pb2Sc2Al2Br18 | 31.012 | 8 | −79890.57663 | 1.8062 5.2819 | −0.036 | 0.0344 |
| Our DFT code | r2scan+rvv10 | 500 | Br36Pb4Sc4Li4Al4 | 67.476 | 2 | −159779.37639 | −3.1497 0.3379 | −0.025 | 0.1172 |
| Our DFT code | r2scan+rvv10 | 500 | Br36Pb4Sc4Li4Al4 | 67.476 | 2 | −159779.37639 | −3.1497 0.3378 | −0.025 | 0.1172 |
| Our DFT code | r2scan+rvv10 | 500 | Br54Al6Li6Pb6Sc6 | 54.422 | 4 | −239668.92264 |  | −0.061 | 0.8980 |
| Our DFT code | r2scan+rvv10 | 500 | Li2Pb2Sc2Al2Br18 | 31.012 | 14 | −79890.57661 | 1.8061 5.2799 | −0.035 | 0.0345 |
| Our DFT code | r2scan+rvv10 | 500 | Br54Pb6Al6Sc6Li6 | 51.469 | 4 | −239668.90194 | −0.4234 0.8488 | −0.106 | 1.3027 |
| Our DFT code | r2scan+rvv10 | 500 | Li2Pb2Sc2Al2Br18 | 31.012 | 14 | −79890.57660 | 1.8061 5.2802 | −0.035 | 0.0345 |
| Our DFT code | r2scan+rvv10 | 500 | Br54Pb6Sc6Li6Al6 | 55.321 | 2 | −239669.95035 | −2.2031 1.2787 | −0.022 | 0.0434 |
| Our DFT code | r2scan+rvv10 | 500 | Br54Pb6Sc6Li6Al6 | 55.321 | 2 | −239669.95035 | −2.2031 1.2786 | −0.022 | 0.0434 |
| Our DFT code | r2scan+rvv10 | 500 | Li2Pb2Sc2Al2Br18 | 31.012 | 7 | −79890.57663 | 1.8062 5.2819 | −0.036 | 0.0343 |
